# A search for the first reaction for F2-1: Be6Si2SeCl24

Its self-consistent runs, the preliminary ones and those for corrections included. Energies and band edges depend on the cutoff and k-points, and different programs and functionals share no zero
| Program | Functional | Cutoff (eV) | Cell | Å³/atom | k-points | Energy (eV) | Pressure (GPa) | Largest force (eV/Å) |
| --- | --- | --- | --- | --- | --- | --- | --- | --- |
| VASP | r2scan+rvv10 (spin) | 500 | Be16Cl32 | 22.928 | 3 | −333.86144 |  | 0.0519 |
| VASP | r2scan+rvv10 | 600 | Be16Cl32 | 20.643 | 3 | −334.30122 | 0.038 | 0.0024 |
| VASP | r2scan+rvv10 | 600 | Be16Cl32 | 20.643 | 6 | −334.31531 | 0.113 | 0.0028 |
| VASP | r2scan+rvv10 (spin) | 500 | Se8Cl32 | 31.224 | 4 | −316.50880 |  | 0.1427 |
| VASP | r2scan+rvv10 | 600 | Se8Cl32 | 26.306 | 2 | −317.31227 | 0.032 | 0.0121 |
| VASP | r2scan+rvv10 | 600 | Se8Cl32 | 26.267 | 3 | −317.32435 | 0.002 | 0.0091 |
| VASP | r2scan+rvv10 | 600 | Se8Cl32 | 26.267 | 9 | −317.32705 | 0.081 | 0.0103 |
| VASP | r2scan+rvv10 (spin) | 500 | Si4Cl16 | 35.023 | 6 | −155.75667 |  | 0.0757 |
| VASP | r2scan+rvv10 | 600 | Si4Cl16 | 27.500 | 4 | −156.29108 | −0.043 | 0.0115 |
| VASP | r2scan+rvv10 | 600 | Si4Cl16 | 27.277 | 5 | −156.29468 | 0.009 | 0.0016 |
| VASP | r2scan+rvv10 | 600 | Si4Cl16 | 27.277 | 15 | −156.29579 | 0.082 | 0.0023 |
| VASP | r2scan+rvv10 (spin) | 500 | Al10O16 | 9.125 | 8 | −240.58110 |  | 0.3450 |
| VASP | r2scan+rvv10 (spin) | 600 | Al10O16 | 9.067 | 8 | −240.60409 | 0.070 | 0.0062 |
| VASP | r2scan+rvv10 | 500 | Al10O16 | 9.067 | 10 | −240.20854 |  | 0.4591 |
| VASP | r2scan+rvv10 (spin) | 500 | Al10O16 | 9.067 | 10 | −240.61187 |  | 0.0062 |
| VASP | r2scan+rvv10 (spin) | 500 | Al10O16 | 9.067 | 10 | −240.59540 |  | 0.0713 |
| VASP | r2scan+rvv10 (spin) | 500 | Al10O16 | 9.067 | 18 | −240.59589 |  | 0.0715 |
| VASP | r2scan+rvv10 (spin) | 600 | Al10O16 | 9.067 | 24 | −240.60616 | 0.078 | 0.0064 |
| VASP | r2scan+rvv10 (spin) | 500 | Al4O6 | 8.514 | 13 | −95.09788 |  | 0.0294 |
| VASP | r2scan+rvv10 | 600 | Al4O6 | 8.441 | 10 | −95.10422 | 0.030 | 0.0027 |
| VASP | r2scan+rvv10 | 600 | Al4O6 | 8.441 | 32 | −95.10554 | 0.064 | 0.0028 |
| VASP | r2scan+rvv10 (spin) | 500 | Al4O6 | 9.364 | 20 | −94.79500 |  | 0.0631 |
| VASP | r2scan+rvv10 | 600 | Al4O6 | 9.300 | 13 | −94.79479 | 0.026 | 0.0050 |
| VASP | r2scan+rvv10 | 600 | Al4O6 | 9.300 | 69 | −94.79680 | 0.010 | 0.0049 |
| VASP | r2scan+rvv10 (spin) | 500 | Al16O24 | 8.998 | 8 | −379.15759 |  | 0.0680 |
| VASP | r2scan+rvv10 | 600 | Al16O24 | 8.921 | 6 | −379.18509 | −0.020 | 0.0148 |
| VASP | r2scan+rvv10 | 600 | Al16O24 | 8.921 | 18 | −379.18873 | 0.034 | 0.0150 |
| VASP | r2scan+rvv10 (spin) | 500 | Al2Cl6 | 23.425 | 10 | −62.46462 |  | 0.0332 |
| VASP | r2scan+rvv10 | 600 | Al2Cl6 | 21.958 | 10 | −62.51105 | 0.024 | 0.0034 |
| VASP | r2scan+rvv10 | 600 | Al2Cl6 | 21.958 | 39 | −62.51158 | 0.113 | 0.0038 |
| VASP | r2scan+rvv10 (spin) | 500 | Be2O2 | 6.847 | 24 | −32.26271 |  | 0.0221 |
| VASP | r2scan+rvv10 | 600 | Be2O2 | 6.851 | 21 | −32.26701 | −0.002 | 0.0005 |
| VASP | r2scan+rvv10 | 600 | Be2O2 | 6.851 | 64 | −32.26726 | −0.002 | 0.0002 |
| VASP | r2scan+rvv10 (spin) | 500 | Al2Se2Cl14 | 28.830 | 7 | −141.76844 |  | 0.0755 |
| VASP | r2scan+rvv10 | 600 | Al2Se2Cl14 | 26.441 | 6 | −141.92274 | −0.017 | 0.0267 |
| VASP | r2scan+rvv10 | 600 | Al2Se2Cl14 | 26.441 | 28 | −141.92493 | 0.055 | 0.0259 |
| VASP | r2scan+rvv10 (spin) | 500 | Be12Si6O24 | 8.795 | 6 | −370.64508 |  | 0.0492 |
| VASP | r2scan+rvv10 | 600 | Be12Si6O24 | 8.784 | 4 | −370.65231 | −0.034 | 0.0045 |
| VASP | r2scan+rvv10 | 600 | Be12Si6O24 | 8.784 | 14 | −370.65450 | −0.005 | 0.0045 |
